# A shear to the peak of the stress for S2: La2Cr5O18

Its self-consistent runs, the preliminary ones and those for corrections included. Energies and band edges depend on the cutoff and k-points, and different programs and functionals share no zero. A gap that is reported also takes in k-points off these meshes
| Program | Functional | Cutoff (eV) | Cell | Å³/atom | k-points | Energy (eV) | Band edges on its mesh (eV) | Pressure (GPa) | Largest force (eV/Å) |
| --- | --- | --- | --- | --- | --- | --- | --- | --- | --- |
| Our DFT code | r2scan+rvv10 | 500 | La2Cr5O18 | 15.100 | 12 | −39672.66451 | 3.1485 5.6799 | −0.003 | 0.0024 |
| Our DFT code | r2scan+rvv10 | 500 | La2Cr5O18 | 15.100 | 33 | −39672.66445 | 3.1485 5.6799 | −0.003 | 0.0024 |
| Our DFT code | r2scan+rvv10 | 500 | La2Cr5O18 | 15.100 | 14 | −39672.66045 | 3.1512 5.7169 | −0.025 | 0.0008 |
| Our DFT code | r2scan+rvv10 | 500 | La2Cr5O18 | 15.251 | 14 | −39672.65723 | 3.0445 5.5976 | −0.260 | 0.0009 |
| Our DFT code | r2scan+rvv10 | 500 | La2Cr5O18 | 15.251 | 14 | −39672.64997 | 3.0489 5.6045 | −0.471 | 0.0021 |
| Our DFT code | r2scan+rvv10 | 500 | La2Cr5O18 | 15.251 | 14 | −39672.64795 | 3.0320 5.6134 | −0.502 | 0.0021 |
| Our DFT code | r2scan+rvv10 | 500 | La2Cr5O18 | 15.104 | 14 | −39672.66062 | 3.1483 5.7119 | 0.002 | 0.0020 |
| Our DFT code | r2scan+rvv10 | 500 | La2Cr5O18 | 15.116 | 14 | −39672.60210 | 3.1481 5.7056 | 0.037 | 0.0019 |
| Our DFT code | r2scan+rvv10 | 500 | La2Cr5O18 | 15.125 | 14 | −39672.60220 | 3.1427 5.6989 | 0.000 | 0.0016 |
| Our DFT code | r2scan+rvv10 | 500 | La2Cr5O18 | 15.153 | 14 | −39672.40859 | 3.1579 5.6952 | 0.072 | 0.0018 |
| Our DFT code | r2scan+rvv10 | 500 | La2Cr5O18 | 15.163 | 14 | −39672.40820 | 3.1499 5.6886 | 0.013 | 0.0014 |
| Our DFT code | r2scan+rvv10 | 500 | La2Cr5O18 | 15.200 | 14 | −39672.07921 | 3.1614 5.6879 | 0.175 | 0.0010 |
| Our DFT code | r2scan+rvv10 | 500 | La2Cr5O18 | 15.269 | 14 | −39672.08128 | 3.1100 5.6379 | −0.001 | 0.0008 |
| Our DFT code | r2scan+rvv10 | 500 | La2Cr5O18 | 15.376 | 14 | −39671.82422 | 2.9406 5.4604 | 0.600 | 0.0080 |
| Our DFT code | r2scan+rvv10 | 500 | La2Cr5O18 | 15.373 | 14 | −39671.96170 | 2.9352 5.4561 | −0.172 | 0.0103 |
| Our DFT code | r2scan+rvv10 | 500 | La2Cr5O18 | 15.083 | 14 | −39671.99323 | 3.1488 5.6700 | 0.010 | 0.0057 |
| Our DFT code | r2scan+rvv10 | 500 | La2Cr5O18 | 15.008 | 14 | −39671.98932 | 3.2202 5.7303 | 0.020 | 0.0050 |
| Our DFT code | r2scan+rvv10 | 500 | La2Cr5O18 | 15.030 | 14 | −39671.99130 | 3.1992 5.7128 | −0.002 | 0.0031 |
| Our DFT code | r2scan+rvv10 | 500 | La2Cr5O18 | 15.216 | 14 | −39672.26093 | 3.1313 5.6632 | −0.026 | 0.0014 |
| Our DFT code | r2scan+rvv10 | 500 | La2Cr5O18 | 15.207 | 14 | −39672.26087 | 3.1386 5.6699 | 0.003 | 0.0007 |
| Our DFT code | r2scan+rvv10 | 500 | La2Cr5O18 | 15.323 | 14 | −39671.87261 | 3.0845 5.6078 | 0.110 | 0.0107 |
| Our DFT code | r2scan+rvv10 | 500 | La2Cr5O18 | 15.370 | 14 | −39671.87460 | 3.0509 5.5739 | 0.017 | 0.0049 |
| Our DFT code | r2scan+rvv10 | 500 | La2Cr5O18 | 15.320 | 14 | −39671.98099 | 3.0810 5.6072 | −0.019 | 0.0066 |
| Our DFT code | r2scan+rvv10 | 500 | La2Cr5O18 | 15.420 | 14 | −39671.90246 | 2.9156 5.4404 | 0.423 | 0.0091 |
| Our DFT code | r2scan+rvv10 | 500 | La2Cr5O18 | 15.413 | 14 | −39672.01533 | 2.9121 5.4367 | −0.335 | 0.0039 |
| Our DFT code | r2scan+rvv10 | 500 | La2Cr5O18 | 15.076 | 14 | −39672.03888 | 3.1571 5.6830 | −0.012 | 0.0073 |
| Our DFT code | r2scan+rvv10 | 500 | La2Cr5O18 | 15.014 | 14 | −39672.03575 | 3.2145 5.7310 | 0.026 | 0.0040 |
| Our DFT code | r2scan+rvv10 | 500 | La2Cr5O18 | 15.034 | 14 | −39672.03712 | 3.1961 5.7150 | −0.001 | 0.0030 |
